# A search for the voltage window for S4: CuBPbBr7

Its self-consistent runs, the preliminary ones and those for corrections included. Energies and band edges depend on the cutoff and k-points, and different programs and functionals share no zero
| Program | Functional | Cutoff (eV) | Cell | Å³/atom | k-points | Energy (eV) | Pressure (GPa) | Largest force (eV/Å) |
| --- | --- | --- | --- | --- | --- | --- | --- | --- |
| VASP | r2scan+rvv10 (spin) | 500 | B2Br6 | 32.005 | 6 | −97.48827 |  | 0.0225 |
| VASP | r2scan+rvv10 | 600 | B2Br6 | 29.882 | 6 | −97.52401 | 0.000 | 0.0007 |
| VASP | r2scan+rvv10 | 600 | B2Br6 | 29.882 | 15 | −97.52440 | 0.015 | 0.0006 |
| VASP | r2scan+rvv10 (spin) | 500 | Cu1Br2 | 26.132 | 21 | −37.89992 |  | 0.0207 |
| VASP | r2scan+rvv10 (spin) | 600 | Cu1Br2 | 25.217 | 21 | −37.93072 | −0.018 | 0.0063 |
| VASP | r2scan+rvv10 (spin) | 600 | Cu1Br2 | 25.121 | 21 | −37.93105 | 0.012 | 0.0013 |
| VASP | r2scan+rvv10 (spin) | 600 | Cu1Br2 | 25.121 | 117 | −37.93084 | 0.037 | 0.0017 |
| VASP | r2scan+rvv10 | 500 | Cu1Br2 | 25.121 | 36 | −37.80992 |  | 0.0083 |
| VASP | r2scan+rvv10 (spin) | 500 | Cu1Br2 | 25.121 | 36 | −37.93491 |  | 0.0014 |
| VASP | r2scan+rvv10 (spin) | 500 | Cu2Br4 | 25.121 | 34 | −75.84621 |  | 0.0132 |
| VASP | r2scan+rvv10 (spin) | 500 | Cu1Br2 | 25.121 | 41 | −37.93496 |  | 0.0012 |
| VASP | r2scan+rvv10 (spin) | 500 | Cu2Br4 | 25.121 | 21 | −75.87162 |  | 0.0099 |
| VASP | r2scan+rvv10 (spin) | 500 | Cu2Br4 | 25.121 | 28 | −75.88803 |  | 0.0115 |
| VASP | r2scan+rvv10 (spin) | 500 | Cu1Br2 | 25.121 | 50 | −37.93508 |  | 0.0010 |
| VASP | r2scan+rvv10 (spin) | 500 | Cu2Br4 | 25.121 | 37 | −75.85666 |  | 0.0205 |
| VASP | r2scan+rvv10 (spin) | 500 | Cu1Br2 | 25.121 | 46 | −37.93512 |  | 0.0007 |
| VASP | r2scan+rvv10 (spin) | 600 | Cu2Br4 | 25.121 | 50 | −75.88122 | −0.039 | 0.0109 |
| VASP | r2scan+rvv10 (spin) | 500 | Cu1Br2 | 26.132 | 57 | −37.90015 |  | 0.0210 |
| VASP | r2scan+rvv10 (spin) | 500 | Cu2Br4 | 26.132 | 34 | −75.85753 |  | 0.0291 |
| VASP | r2scan+rvv10 (spin) | 500 | Cu1Br2 | 26.132 | 60 | −37.90014 |  | 0.0207 |
| VASP | r2scan+rvv10 (spin) | 600 | Cu2Br4 | 24.938 | 13 | −75.88659 | −0.019 | 0.0042 |
| VASP | r2scan+rvv10 (spin) | 600 | Cu2Br4 | 24.889 | 17 | −75.88864 | 0.011 | 0.0015 |
| VASP | r2scan+rvv10 (spin) | 600 | Cu2Br4 | 24.889 | 43 | −75.88855 | 0.021 | 0.0007 |
| VASP | r2scan+rvv10 (spin) | 500 | Pb4Br8 | 31.817 | 8 | −339.42451 |  | 0.0451 |
| VASP | r2scan+rvv10 | 600 | Pb4Br8 | 30.312 | 6 | −339.47095 | 0.033 | 0.0109 |
| VASP | r2scan+rvv10 | 600 | Pb4Br8 | 30.312 | 18 | −339.50761 | −0.004 | 0.0193 |
| VASP | r2scan+rvv10 (spin) | 500 | Br4Cu3 | 24.373 | 6 | −86.81515 |  | 0.0419 |
| VASP | r2scan+rvv10 | 600 | Br4Cu3 | 23.673 | 8 | −86.79821 | 0.002 | 0.0011 |
| VASP | r2scan+rvv10 (spin) | 500 | Br4Cu3 | 23.673 | 10 | −86.76819 |  | 0.0186 |
| VASP | r2scan+rvv10 | 500 | Br4Cu3 | 23.673 | 10 | −86.76499 |  | 0.0056 |
| VASP | r2scan+rvv10 (spin) | 500 | Br4Cu3 | 23.673 | 18 | −86.76785 |  | 0.0176 |
| VASP | r2scan+rvv10 (spin) | 500 | Br8Cu6 | 23.673 | 13 | −173.54582 |  | 0.0093 |
| VASP | r2scan+rvv10 | 500 | Br4Cu3 | 23.673 | 14 | −86.76822 |  | 0.0040 |
| VASP | r2scan+rvv10 (spin) | 600 | Br4Cu3 | 23.673 | 20 | −86.77556 | 0.049 | 0.0066 |
| VASP | r2scan+rvv10 (spin) | 600 | Br4Cu3 | 23.673 | 20 | −86.77556 | 0.066 | 0.0067 |
| VASP | r2scan+rvv10 (spin) | 500 | Li1Br1 | 20.878 | 10 | −20.60768 |  | 0.0000 |
| VASP | r2scan+rvv10 | 600 | Li1Br1 | 20.242 | 8 | −20.60864 | 0.021 | 0.0000 |
| VASP | r2scan+rvv10 | 600 | Li1Br1 | 20.242 | 29 | −20.61835 | −0.082 | 0.0000 |
| VASP | r2scan+rvv10 (spin) | 500 | Br3Cu2 | 25.634 | 15 | −62.24833 |  | 0.0645 |
| VASP | r2scan+rvv10 | 600 | Br3Cu2 | 24.327 | 19 | −62.25637 | 0.004 | 0.0127 |
| VASP | r2scan+rvv10 (spin) | 500 | Br3Cu2 | 24.327 | 26 | −62.25831 |  | 0.0200 |
| VASP | r2scan+rvv10 | 500 | Br3Cu2 | 24.327 | 26 | −62.24745 |  | 0.0160 |
| VASP | r2scan+rvv10 (spin) | 500 | Br3Cu2 | 24.327 | 26 | −62.24745 |  | 0.0159 |
| VASP | r2scan+rvv10 (spin) | 500 | Br6Cu4 | 24.327 | 24 | −124.51772 |  | 0.0254 |
| VASP | r2scan+rvv10 | 500 | Br3Cu2 | 24.327 | 30 | −62.25777 |  | 0.0250 |
| VASP | r2scan+rvv10 (spin) | 600 | Br3Cu2 | 24.327 | 77 | −62.25594 | 0.061 | 0.0241 |
